# A swap for F1-1: SrLi2ThO4

Its self-consistent runs, the preliminary ones and those for corrections included. Energies and band edges depend on the cutoff and k-points, and different programs and functionals share no zero. A gap that is reported also takes in k-points off these meshes
| Program | Functional | Cutoff (eV) | Cell | Å³/atom | k-points | Energy (eV) | Band edges on its mesh (eV) | Pressure (GPa) | Largest force (eV/Å) |
| --- | --- | --- | --- | --- | --- | --- | --- | --- | --- |
| Our DFT code | r2scan+rvv10 | 500 | Li4Sr2Th2O8 | 12.860 | 26 | −38983.81686 | 8.1706 12.7224 | −0.299 | 0.0231 |
| Our DFT code | r2scan+rvv10 | 500 | Li4Sr2Th2O8 | 12.834 | 26 | −38983.81767 | 8.1947 12.7550 | 0.002 | 0.0059 |
| Our DFT code | r2scan+rvv10 | 500 | Li4Sr2Th2O8 | 12.834 | 101 | −38983.81769 | 8.1948 12.7550 | 0.002 | 0.0059 |
| Our DFT code | r2scan+rvv10 | 500 | Li24Th12Sr12O48 | 12.834 | 6 | −233901.97446 | 8.2007 12.7323 | −0.069 | 0.0151 |
| Our DFT code | r2scan+rvv10 (spin) | 500 | Li24Th12Sr12O48 | 12.834 | 6 | −233901.97446 | 8.2007 12.7323 | −0.069 | 0.0151 |
| Our DFT code | r2scan+rvv10 | 500 | Li24Th12Sr12O48 | 12.834 | 6 | −233901.91884 | 8.2284 12.7166 | −0.064 | 0.0167 |
| Our DFT code | r2scan+rvv10 (spin) | 500 | Li24Th12Sr12O48 | 12.834 | 6 | −233901.91884 | 8.2284 12.7166 | −0.064 | 0.0167 |
| Our DFT code | r2scan+rvv10 | 500 | Li24Th12Sr12O48 | 12.834 | 6 | −233901.88131 | 8.2108 12.7280 | 0.006 | 0.0201 |
| Our DFT code | r2scan+rvv10 (spin) | 500 | Li24Th12Sr12O48 | 12.834 | 6 | −233901.88131 | 8.2108 12.7280 | 0.006 | 0.0201 |
| Our DFT code | r2scan+rvv10 | 500 | Li4Sr2Th2O8 | 12.834 | 56 | −38983.81768 | 8.1948 12.7550 | 0.002 | 0.0059 |
| Our DFT code | r2scan+rvv10 | 500 | Li4Sr2Th2O8 | 12.834 | 26 | −38983.81767 | 8.1948 12.7550 |  |  |
| Our DFT code | r2scan+rvv10 | 500 | Li4Sr2Th2O8 | 12.834 | 26 | −38983.81764 | 8.1948 12.7550 | 0.002 | 0.0059 |
| Our DFT code | r2scan+rvv10 | 500 | Li24Th12Sr12O48 | 12.834 | 10 | −233901.97470 | 8.2007 12.7323 | −0.069 | 0.0150 |
| Our DFT code | r2scan+rvv10 | 500 | Li24Th12Sr12O48 | 12.834 | 10 | −233901.91911 | 8.2284 12.7166 | −0.064 | 0.0167 |
| Our DFT code | r2scan+rvv10 | 500 | Li24Th12Sr12O48 | 12.834 | 10 | −233901.88158 | 8.2108 12.7280 | 0.007 | 0.0201 |
| Our DFT code | r2scan+rvv10 | 500 | Li24Sr12Th12O48 | 12.834 | 6 | −233902.90587 | 8.1942 12.7548 | 0.009 | 0.0073 |
| Our DFT code | r2scan+rvv10 | 500 | Li24Sr12Th12O48 | 12.834 | 6 | −233899.66276 | 8.1896 12.6839 | 1.180 | 0.0197 |
| Our DFT code | r2scan+rvv10 (spin) | 500 | Li24Sr12Th12O48 | 12.834 | 6 | −233899.66276 | 8.1896 12.6839 | 1.180 | 0.0197 |
| Our DFT code | r2scan+rvv10 | 500 | Li24Sr12Th12O48 | 12.834 | 6 | −233899.46342 | 8.2050 12.7263 | 1.176 | 0.0103 |
| Our DFT code | r2scan+rvv10 (spin) | 500 | Li24Sr12Th12O48 | 12.834 | 6 | −233899.46342 | 8.2050 12.7263 | 1.176 | 0.0103 |
| Our DFT code | r2scan+rvv10 | 500 | Li24Sr12Th12O48 | 12.834 | 10 | −233899.66299 | 8.1896 12.6839 | 1.180 | 0.0197 |
| Our DFT code | r2scan+rvv10 | 500 | Li24Sr12Th12O48 | 12.834 | 6 | −233902.90556 | 8.1941 12.7554 | 0.015 | 0.0205 |
